# More states and competing phases in DFT: Na3Li3In3Ga3Cu4C4

DFT here is VASP in r²SCAN+rVV10.

LiGaC2, as DFT relaxed it:
P1; a 4.292, b 4.292, c 18.654, α 89.8, β 83.4, γ 60.0
Li 0.582 0.143 0.543
Li 0.195 0.835 0.630
Li 0.042 0.919 0.843
Li 0.940 0.969 0.002
Li 0.837 0.016 0.162
Li 0.681 0.093 0.391
Ga 0.322 0.279 0.925
Ga 0.224 0.325 0.079
Ga 0.655 0.612 0.925
Ga 0.949 0.461 0.492
Ga 0.558 0.658 0.079
Ga 0.288 0.791 0.483
C 0.129 0.199 0.729
C 0.796 0.199 0.729
C 0.463 0.532 0.729
C 0.129 0.532 0.729
C 0.796 0.865 0.729
C 0.463 0.865 0.728
C 0.092 0.720 0.278
C 0.759 0.720 0.278
C 0.426 0.054 0.278
C 0.092 0.054 0.278
C 0.759 0.387 0.278
C 0.425 0.387 0.278
Li has 0 or 6 C at 2.31–2.60 Å; C–C contacts of 1.43 Å.

The relaxation of LiGaC2 on the coarser k-mesh, printed by the script:
step   energy/eV  volume/Å³  force/(eV/Å)  pressure/GPa  cycles
   1  -211.28802    293.039        0.2163        -0.413      32
   2  -211.25997    287.845        0.3035         0.467      12
   3  -211.30007    290.257        0.1453         0.419      15
   4  -211.28584    291.298        0.2969          0.18      15
   5  -211.30013    295.804        0.1717         -0.86      15
   6  -211.32038    293.116        0.0509        -0.157      14
   7  -211.32046    293.276        0.0589        -0.172      16
   8  -211.32134    293.277        0.0173        -0.153      16
   9    -211.322    293.277        0.1356        -0.139      27
  10  -211.31591    298.483        0.1307        -0.854      15
  11  -211.33708    294.808        0.0702        -0.074      13
  12  -211.33849    295.013        0.0226        -0.064      14

VASP's OSZICAR for LiGaC2, on the final 9×9×2 k-mesh:
       N       E                     dE             d eps       ncg     rms          rms(c)
DAV:   1    -0.259962515528E+03   -0.25996E+03   -0.75784E+01 26464   0.407E+01    0.214E+01
DAV:   2    -0.319748504730E+03   -0.59786E+02   -0.95945E+02 26912   0.462E+01    0.433E+01
DAV:   3    -0.206036658253E+03    0.11371E+03   -0.20385E+02 24760   0.533E+01    0.101E+01
DAV:   4    -0.211618162989E+03   -0.55815E+01   -0.39347E+01 21224   0.152E+01    0.529E+00
DAV:   5    -0.211695965277E+03   -0.77802E-01   -0.33476E+00 24944   0.114E+01    0.465E+00
DAV:   6    -0.211358785038E+03    0.33718E+00   -0.10051E+00 27168   0.356E+00    0.481E+00
DAV:   7    -0.211390996986E+03   -0.32212E-01   -0.17712E-01 25680   0.139E+00    0.546E+00
DAV:   8    -0.211362792633E+03    0.28204E-01   -0.43414E-02 27224   0.108E+00    0.587E+00
DAV:   9    -0.211378758036E+03   -0.15965E-01   -0.15483E-01 22928   0.276E+00    0.747E+00
DAV:  10    -0.211358384040E+03    0.20374E-01   -0.37173E-02 24272   0.132E+00    0.786E+00
DAV:  11    -0.211356892426E+03    0.14916E-02   -0.14112E-02 25392   0.749E-01    0.865E+00
DAV:  12    -0.211355949153E+03    0.94327E-03   -0.51128E-03 27880   0.360E-01    0.910E+00
DAV:  13    -0.211356573364E+03   -0.62421E-03   -0.37940E-04 27472   0.111E-01    0.884E+00
DAV:  14    -0.211354398895E+03    0.21745E-02   -0.18239E-03 26552   0.322E-01    0.987E+00
DAV:  15    -0.211354910707E+03   -0.51181E-03   -0.30271E-04 24080   0.116E-01    0.945E+00
DAV:  16    -0.211355806339E+03   -0.89563E-03   -0.12676E-03 26552   0.171E-01    0.879E+00
DAV:  17    -0.211356121585E+03   -0.31525E-03   -0.67086E-03 27184   0.426E-01    0.705E+00
DAV:  18    -0.211355417506E+03    0.70408E-03   -0.28218E-02 27088   0.777E-01    0.476E+00
DAV:  19    -0.211355851457E+03   -0.43395E-03   -0.25752E-03 21672   0.268E-01    0.481E+00
DAV:  20    -0.211355928957E+03   -0.77500E-04   -0.18237E-04 30824   0.787E-02    0.479E+00
DAV:  21    -0.211356094891E+03   -0.16593E-03   -0.31975E-04 26416   0.179E-01    0.470E+00
DAV:  22    -0.211356135710E+03   -0.40818E-04   -0.62888E-05 26320   0.106E-01    0.473E+00
DAV:  23    -0.211356545252E+03   -0.40954E-03   -0.47341E-04 26432   0.256E-01    0.441E+00
DAV:  24    -0.211356570552E+03   -0.25300E-04   -0.94113E-05 24936   0.490E-02    0.430E+00
DAV:  25    -0.211356441227E+03    0.12933E-03   -0.97379E-05 26000   0.526E-02    0.420E+00
DAV:  26    -0.211355498047E+03    0.94318E-03   -0.10430E-03 24672   0.293E-01    0.381E+00
DAV:  27    -0.211355479627E+03    0.18419E-04   -0.10381E-04 23104   0.655E-02    0.363E+00
DAV:  28    -0.211352889063E+03    0.25906E-02   -0.97774E-04 26344   0.236E-01    0.153E+00
DAV:  29    -0.211352553965E+03    0.33510E-03   -0.26363E-04 25680   0.159E-01    0.148E+00
DAV:  30    -0.211352654785E+03   -0.10082E-03   -0.61009E-05 20576   0.510E-02    0.162E+00
DAV:  31    -0.211352733060E+03   -0.78276E-04   -0.21422E-05 17936   0.296E-02    0.132E+00
DAV:  32    -0.211353168485E+03   -0.43542E-03   -0.11084E-04 23168   0.743E-02    0.148E+00
DAV:  33    -0.211352794591E+03    0.37389E-03   -0.22025E-04 23864   0.286E-01    0.804E-01
DAV:  34    -0.211352529973E+03    0.26462E-03   -0.23860E-04 24528   0.277E-01    0.496E-01
DAV:  35    -0.211352593380E+03   -0.63407E-04   -0.10865E-04 22112   0.712E-02    0.373E-01
DAV:  36    -0.211352685562E+03   -0.92182E-04   -0.20835E-05 19984   0.652E-02    0.885E-02
DAV:  37    -0.211352686732E+03   -0.11695E-05   -0.91251E-06 14392   0.175E-02
   1 F= -.21135269E+03 E0= -.21133845E+03  d E =-.284691E-01

NaLiInGa, as DFT relaxed it:
P-3m1; a 4.618, b 4.618, c 9.304, α 90.0, β 90.0, γ 120.0
Na 2d 0.333 0.667 0.097
Li 2d 0.667 0.333 0.559
In 2c 0.000 0.000 0.322
Ga 2d 0.667 0.333 0.258
Na has 11 neighbours at 3.06–3.39 Å; Li has 14 neighbours at 2.80–3.46 Å; In has 10 neighbours at 2.73–3.39 Å (uncounted ones from 3.46); Ga has 8 neighbours at 2.73–3.30 Å (uncounted ones from 3.16).

The relaxation of NaLiInGa on the coarser k-mesh, printed by the script:
step  energy/eV  volume/Å³  force/(eV/Å)  pressure/GPa  cycles
   1  -83.16306    174.053        0.0768        -0.488      28
   2  -83.16622    170.592        0.0703         0.113      14
   3  -83.17343    172.052        0.0408        -0.006      14
   4  -83.17323    171.826        0.0175         -0.07      24
   5  -83.19954    171.826        0.1515          0.03      28
   6  -83.19278     168.41        0.1651           0.7      12
   7  -83.18884    172.115        0.1954         -0.47      23
   8  -83.22018    170.818        0.0436         0.281      17
   9  -83.22049    172.228        0.0133        -0.117      18
  10  -83.22094    171.839         0.008        -0.011      20

VASP's OSZICAR for NaLiInGa, on the final 8×8×4 k-mesh:
       N       E                     dE             d eps       ncg     rms          rms(c)
DAV:   1    -0.832065410381E+02   -0.83207E+02   -0.25401E+00  6144   0.171E+01    0.258E+00
DAV:   2    -0.831998466544E+02    0.66944E-02   -0.50023E-01  6720   0.156E+01    0.289E+00
DAV:   3    -0.832126103030E+02   -0.12764E-01   -0.10829E-01  7000   0.293E+00    0.299E+00
DAV:   4    -0.832081946444E+02    0.44157E-02   -0.22118E-02  6416   0.427E+00    0.508E+00
DAV:   5    -0.832202689475E+02   -0.12074E-01   -0.49230E-02  5952   0.770E+00    0.210E+00
DAV:   6    -0.832229971525E+02   -0.27282E-02   -0.21370E-02  7120   0.105E+00    0.199E+00
DAV:   7    -0.832237566746E+02   -0.75952E-03   -0.80417E-03  6512   0.422E-01    0.230E+00
DAV:   8    -0.832231299217E+02    0.62675E-03   -0.24548E-03  6976   0.651E-01    0.343E+00
DAV:   9    -0.832252303861E+02   -0.21005E-02   -0.12155E-02  6816   0.443E-01    0.225E+00
DAV:  10    -0.832246187073E+02    0.61168E-03   -0.18130E-03  5408   0.923E-01    0.823E-01
DAV:  11    -0.832243204314E+02    0.29828E-03   -0.39184E-04  6600   0.782E-01    0.481E-01
DAV:  12    -0.832243633869E+02   -0.42955E-04   -0.25299E-04  6176   0.653E-01    0.605E-01
DAV:  13    -0.832243614241E+02    0.19628E-05   -0.19558E-04  6080   0.495E-01    0.855E-01
DAV:  14    -0.832242957844E+02    0.65640E-04   -0.85444E-05  5608   0.110E-01    0.771E-01
DAV:  15    -0.832242524816E+02    0.43303E-04   -0.28751E-05  4976   0.470E-02    0.712E-01
DAV:  16    -0.832242013322E+02    0.51149E-04   -0.55054E-06  3888   0.116E-01    0.645E-01
DAV:  17    -0.832240156732E+02    0.18566E-03   -0.44264E-05  5448   0.924E-02    0.273E-01
DAV:  18    -0.832239269392E+02    0.88734E-04   -0.35463E-05  4720   0.479E-02    0.107E-02
DAV:  19    -0.832239204538E+02    0.64855E-05   -0.16634E-05  4744   0.445E-02    0.592E-02
DAV:  20    -0.832239292131E+02   -0.87593E-05   -0.25949E-06  3816   0.518E-02    0.449E-02
DAV:  21    -0.832239418019E+02   -0.12589E-04   -0.15038E-06  3512   0.267E-02    0.297E-02
DAV:  22    -0.832239357748E+02    0.60271E-05   -0.58588E-07  3352   0.298E-02    0.179E-02
DAV:  23    -0.832239315485E+02    0.42263E-05   -0.28356E-07  3320   0.205E-02    0.848E-03
DAV:  24    -0.832239305890E+02    0.95948E-06   -0.24910E-07  3264   0.192E-02
   1 F= -.83223931E+02 E0= -.83220946E+02  d E =-.597018E-02

NaInGaCu, as DFT relaxed it:
Amm2; a 14.614, b 4.212, c 9.871, α 90.0, β 90.0, γ 90.0
Na 2b 0.500 0.500 0.933
Na 4c 0.729 0.000 0.563
Na 2a 0.000 0.500 0.941
In 4c 0.836 0.000 0.858
In 4c 0.105 0.500 0.649
Ga 4c 0.642 0.000 0.848
Ga 4c 0.589 0.500 0.645
Cu 2b 0.500 0.000 0.713
Cu 4c 0.729 0.500 0.780
Cu 2a 0.000 0.000 0.728
Na has 11 to 13 neighbours at 2.77–3.58 Å (uncounted ones from 3.24); In has 12 neighbours at 2.71–3.32 Å; Ga has 9 neighbours at 2.44–3.24 Å (uncounted ones from 3.01); Cu has 9 neighbours at 2.44–3.02 Å.

The relaxation of NaInGaCu on the coarser k-mesh, printed by the script:
step   energy/eV  volume/Å³  force/(eV/Å)  pressure/GPa  cycles
   1  -190.26844    307.386        0.1448        -1.082      41
   2  -190.28194    301.277        0.1409        -0.277      19
   3  -190.30287    301.686        0.0284         0.568      24
   4  -190.29777    305.834        0.0364        -0.695      21
   5  -190.30363    303.593        0.0055         -0.03      21
   6  -190.30321    303.798        0.0065        -0.052      17

VASP's OSZICAR for NaInGaCu, on the final 9×7×3 k-mesh:
       N       E                     dE             d eps       ncg     rms          rms(c)
DAV:   1    -0.190805359766E+03   -0.19081E+03   -0.57013E+00 23200   0.515E+01    0.584E+00
DAV:   2    -0.190993055692E+03   -0.18770E+00   -0.88223E+00 25000   0.637E+01    0.790E+00
DAV:   3    -0.190208056014E+03    0.78500E+00   -0.21825E+00 24664   0.231E+01    0.188E+00
DAV:   4    -0.190245079204E+03   -0.37023E-01   -0.58363E-01 27464   0.908E+00    0.242E+00
DAV:   5    -0.190265212081E+03   -0.20133E-01   -0.23121E-01 27304   0.489E+00    0.256E+00
DAV:   6    -0.190273765483E+03   -0.85534E-02   -0.88687E-02 28664   0.250E+00    0.391E+00
DAV:   7    -0.190284655284E+03   -0.10890E-01   -0.87339E-02 24536   0.410E+00    0.271E+00
DAV:   8    -0.190287572445E+03   -0.29172E-02   -0.50479E-02 28096   0.176E+00    0.248E+00
DAV:   9    -0.190290631509E+03   -0.30591E-02   -0.29298E-02 28672   0.124E+00    0.286E+00
DAV:  10    -0.190291868521E+03   -0.12370E-02   -0.18205E-02 27872   0.130E+00    0.363E+00
DAV:  11    -0.190291747547E+03    0.12097E-03   -0.16266E-02 26104   0.125E+00    0.308E+00
DAV:  12    -0.190293357864E+03   -0.16103E-02   -0.15928E-02 27272   0.823E-01    0.263E+00
DAV:  13    -0.190294431915E+03   -0.10741E-02   -0.11581E-02 27136   0.708E-01    0.273E+00
DAV:  14    -0.190295076914E+03   -0.64500E-03   -0.71863E-03 26928   0.503E-01    0.327E+00
DAV:  15    -0.190296294916E+03   -0.12180E-02   -0.97141E-03 24512   0.549E-01    0.293E+00
DAV:  16    -0.190297136463E+03   -0.84155E-03   -0.69871E-03 25192   0.521E-01    0.292E+00
DAV:  17    -0.190297897282E+03   -0.76082E-03   -0.62550E-03 23336   0.425E-01    0.300E+00
DAV:  18    -0.190298247891E+03   -0.35061E-03   -0.38147E-03 19864   0.427E-01    0.331E+00
DAV:  19    -0.190298814914E+03   -0.56702E-03   -0.46375E-03 19600   0.312E-01    0.324E+00
DAV:  20    -0.190299076722E+03   -0.26181E-03   -0.26525E-03 19744   0.356E-01    0.342E+00
DAV:  21    -0.190299224586E+03   -0.14786E-03   -0.16158E-03 19608   0.196E-01    0.366E+00
DAV:  22    -0.190299340991E+03   -0.11641E-03   -0.10494E-03 19880   0.231E-01    0.374E+00
DAV:  23    -0.190299396750E+03   -0.55758E-04   -0.67450E-04 19584   0.108E-01    0.391E+00
DAV:  24    -0.190299453223E+03   -0.56474E-04   -0.46915E-04 19456   0.149E-01    0.397E+00
DAV:  25    -0.190299530802E+03   -0.77579E-04   -0.38485E-04 19288   0.102E-01    0.402E+00
DAV:  26    -0.190299728232E+03   -0.19743E-03   -0.43306E-04 19576   0.209E-01    0.368E+00
DAV:  27    -0.190299805137E+03   -0.76905E-04   -0.68891E-04 20264   0.251E-01    0.321E+00
DAV:  28    -0.190299641614E+03    0.16352E-03   -0.56570E-04 23976   0.255E-01    0.266E+00
DAV:  29    -0.190299197188E+03    0.44443E-03   -0.43741E-04 20864   0.188E-01    0.202E+00
DAV:  30    -0.190298589721E+03    0.60747E-03   -0.25438E-04 21936   0.204E-01    0.136E+00
DAV:  31    -0.190297970913E+03    0.61881E-03   -0.79724E-05 21184   0.149E-01    0.866E-01
DAV:  32    -0.190297623880E+03    0.34703E-03   -0.10857E-04 22280   0.104E-01    0.786E-01
DAV:  33    -0.190297605626E+03    0.18254E-04   -0.40167E-05 18128   0.666E-02    0.789E-01
DAV:  34    -0.190297636344E+03   -0.30718E-04   -0.13598E-05 14600   0.516E-02    0.813E-01
DAV:  35    -0.190297413493E+03    0.22285E-03   -0.71215E-05 19192   0.106E-01    0.908E-01
DAV:  36    -0.190297399308E+03    0.14185E-04   -0.33334E-05 16680   0.591E-02    0.911E-01
DAV:  37    -0.190297414585E+03   -0.15276E-04   -0.92701E-06 13824   0.419E-02    0.917E-01
DAV:  38    -0.190297053960E+03    0.36063E-03   -0.49519E-04 18664   0.193E-01    0.153E+00
DAV:  39    -0.190296790891E+03    0.26307E-03   -0.42570E-04 17088   0.273E-01    0.119E+00
DAV:  40    -0.190296724434E+03    0.66457E-04   -0.39624E-04 20224   0.202E-01    0.100E+00
DAV:  41    -0.190296742237E+03   -0.17803E-04   -0.97969E-05 20344   0.110E-01    0.909E-01
DAV:  42    -0.190296732836E+03    0.94012E-05   -0.28267E-05 17496   0.872E-02    0.942E-01
DAV:  43    -0.190297108297E+03   -0.37546E-03   -0.47014E-04 20176   0.225E-01    0.284E-01
DAV:  44    -0.190297257683E+03   -0.14939E-03   -0.17787E-04 21592   0.157E-01    0.456E-01
DAV:  45    -0.190297187303E+03    0.70380E-04   -0.51067E-05 17568   0.933E-02    0.383E-01
DAV:  46    -0.190297102274E+03    0.85029E-04   -0.25405E-05 17568   0.696E-02    0.259E-01
DAV:  47    -0.190296978522E+03    0.12375E-03   -0.63502E-06 12776   0.690E-02    0.153E-01
DAV:  48    -0.190296975229E+03    0.32931E-05   -0.46409E-06 12096   0.501E-02
   1 F= -.19029698E+03 E0= -.19028653E+03  d E =-.208874E-01

Na3Li7In3Ga3Cu4C4, as DFT relaxed it:
P1; a 6.408, b 10.857, c 13.035, α 112.6, β 93.6, γ 103.4
Na 0.773 0.720 0.333
Na 0.320 0.745 0.357
Na 0.802 0.366 0.418
Na 0.296 0.541 0.523
Na 0.773 0.651 0.716
Na 0.187 0.493 0.860
Li 0.813 0.880 0.984
Li 0.349 0.909 0.974
Li 0.576 0.263 0.573
Li 0.313 0.713 0.766
Li 0.056 0.763 0.563
Li 0.168 0.381 0.241
Li 0.079 0.273 0.599
Li 0.071 0.548 0.147
Li 0.773 0.159 0.716
Li 0.354 0.378 0.021
Li 0.709 0.624 0.040
Li 0.705 0.468 0.805
Li 0.479 0.801 0.130
Li 0.664 0.399 0.184
In 0.646 0.838 0.617
In 0.240 0.229 0.383
In 0.477 0.117 0.203
In 0.083 0.887 0.197
In 0.790 0.332 0.955
In 0.390 0.235 0.765
Ga 0.087 0.139 0.033
Ga 0.042 0.934 0.812
Ga 0.098 0.005 0.449
Ga 0.416 0.008 0.569
Ga 0.793 0.035 0.327
Ga 0.700 0.027 0.859
Cu 0.440 0.027 0.379
Cu 0.749 0.004 0.500
Cu 0.363 0.956 0.733
Cu 0.718 0.153 0.062
Cu 0.064 0.185 0.859
Cu 0.402 0.136 0.936
Cu 0.944 0.106 0.190
Cu 0.049 0.016 0.644
C 0.588 0.648 0.884
C 0.012 0.591 0.407
C 0.876 0.424 0.644
C 0.056 0.516 0.678
C 0.964 0.533 0.301
C 0.486 0.732 0.937
C 0.405 0.525 0.198
C 0.466 0.607 0.152
Na has 2 to 4 C at 2.52–3.07 Å; Li has 0 to 3 C at 2.11–2.63 Å (uncounted ones from 2.64); C–C contacts of 1.25–1.26 Å; Ga–Cu contacts of 2.36–2.40 Å; In–Cu contacts of 2.54–2.55 Å; Cu–Cu contacts of 2.42–2.45 Å.

The relaxation of Na3Li7In3Ga3Cu4C4 on the coarser k-mesh, printed by the script:
step   energy/eV  volume/Å³  force/(eV/Å)  pressure/GPa  cycles
   1  -442.60516    810.682        0.2822        -1.166      39
   2  -442.61613    794.567        0.3545        -0.191      28
   3  -442.65857    797.958        0.6031        -0.042      21
   4  -442.64525    805.421        0.2616        -0.325      23
   5  -442.66528    802.678        0.3674        -0.155      18
   6  -442.65801    801.933        0.3536        -0.234      16
   7  -442.67109    803.598        0.2716        -0.178      17
   8  -442.66878     804.87        0.2498         -0.31      15
   9  -442.67117    803.598        0.2685        -0.182      46
  10  -442.64898    787.623        0.2198         0.416      17
  11  -442.66968    801.627        0.3206        -0.198      18
  12  -442.67381    799.336        0.1822        -0.043      18
  13   -442.6744    799.716        0.1299        -0.003      16
  14  -442.67382    802.011        0.2414        -0.279      15
  15   -442.6757    799.711         0.045        -0.065      17
  16  -442.67535    801.071        0.0411        -0.069      15
  17  -442.67453    802.451        0.0323        -0.113      16

VASP's OSZICAR for Na3Li7In3Ga3Cu4C4, on the final 6×4×3 k-mesh:
       N       E                     dE             d eps       ncg     rms          rms(c)
DAV:   1    -0.444740420075E+03   -0.44474E+03   -0.19898E+01 30944   0.314E+01    0.179E+01
DAV:   2    -0.443837479840E+03    0.90294E+00   -0.23405E+01 28776   0.437E+01    0.143E+01
DAV:   3    -0.442593069456E+03    0.12444E+01   -0.66923E+00 30448   0.220E+01    0.324E+00
DAV:   4    -0.442623718136E+03   -0.30649E-01   -0.92136E-01 34224   0.758E+00    0.310E+00
DAV:   5    -0.442649946052E+03   -0.26228E-01   -0.30840E-01 35824   0.333E+00    0.310E+00
DAV:   6    -0.442662762513E+03   -0.12816E-01   -0.13641E-01 35864   0.201E+00    0.348E+00
DAV:   7    -0.442675337800E+03   -0.12575E-01   -0.72250E-02 32432   0.221E+00    0.469E+00
DAV:   8    -0.442684948717E+03   -0.96109E-02   -0.63923E-02 32184   0.233E+00    0.689E+00
DAV:   9    -0.442754474201E+03   -0.69525E-01   -0.53592E-01 27424   0.860E+00    0.994E+00
DAV:  10    -0.442745376193E+03    0.90980E-02   -0.14931E-01 34640   0.221E+00    0.891E+00
DAV:  11    -0.442727175762E+03    0.18200E-01   -0.59310E-02 33288   0.153E+00    0.673E+00
DAV:  12    -0.442726508957E+03    0.66680E-03   -0.45605E-02 32984   0.102E+00    0.525E+00
DAV:  13    -0.442701941411E+03    0.24568E-01   -0.63481E-02 30304   0.226E+00    0.291E+00
DAV:  14    -0.442707878941E+03   -0.59375E-02   -0.28583E-02 33192   0.963E-01    0.321E+00
DAV:  15    -0.442707610600E+03    0.26834E-03   -0.16952E-02 32224   0.693E-01    0.292E+00
DAV:  16    -0.442705820724E+03    0.17899E-02   -0.12405E-02 30504   0.653E-01    0.260E+00
DAV:  17    -0.442707404504E+03   -0.15838E-02   -0.79093E-03 30520   0.505E-01    0.272E+00
DAV:  18    -0.442707581676E+03   -0.17717E-03   -0.55758E-03 29560   0.328E-01    0.268E+00
DAV:  19    -0.442699725892E+03    0.78558E-02   -0.12348E-02 29432   0.127E+00    0.208E+00
DAV:  20    -0.442700427346E+03   -0.70145E-03   -0.66482E-03 32456   0.427E-01    0.190E+00
DAV:  21    -0.442700609355E+03   -0.18201E-03   -0.28780E-03 27808   0.317E-01    0.187E+00
DAV:  22    -0.442699965250E+03    0.64410E-03   -0.19509E-03 27368   0.263E-01    0.160E+00
DAV:  23    -0.442698155829E+03    0.18094E-02   -0.24966E-03 26104   0.563E-01    0.720E-01
DAV:  24    -0.442697896421E+03    0.25941E-03   -0.19889E-03 28264   0.346E-01    0.382E-01
DAV:  25    -0.442697995502E+03   -0.99081E-04   -0.97192E-04 28800   0.258E-01    0.363E-01
DAV:  26    -0.442697980919E+03    0.14584E-04   -0.53710E-04 24848   0.205E-01    0.179E-01
DAV:  27    -0.442697926677E+03    0.54241E-04   -0.39366E-04 27288   0.202E-01    0.416E-01
DAV:  28    -0.442697918812E+03    0.78655E-05   -0.22605E-04 27048   0.122E-01    0.472E-01
DAV:  29    -0.442697922781E+03   -0.39693E-05   -0.10083E-04 21240   0.750E-02
   1 F= -.44269792E+03 E0= -.44268083E+03  d E =-.341875E-01

GaCu5, as DFT relaxed it:
P-62m; a 4.406, b 4.406, c 4.185, α 90.0, β 90.0, γ 120.0
Ga 1b 0.000 0.000 0.500
Cu 3f 0.665 0.000 0.000
Cu 2d 0.667 0.333 0.500
Ga has 12 neighbours at 2.54–2.56 Å; Cu has 12 neighbours at 2.54–2.56 Å.

The relaxation of GaCu5 on the coarser k-mesh, printed by the script:
step  energy/eV  volume/Å³  force/(eV/Å)  pressure/GPa  cycles
   1  -64.20687     71.645         0.019        -2.972      19
   2  -64.22171     70.193        0.0035         0.219      12
   3  -64.22157     70.278        0.0007         0.296      11
   4  -64.22084     70.471        0.0025        -0.485      12
   5  -64.22148     70.351        0.0007        -0.165      13

VASP's OSZICAR for GaCu5, on the final 8×9×9 k-mesh:
       N       E                     dE             d eps       ncg     rms          rms(c)
DAV:   1    -0.650239190733E+02   -0.65024E+02   -0.49373E+00  7952   0.370E+01    0.108E+01
DAV:   2    -0.644960439373E+02    0.52788E+00   -0.55921E+00  6848   0.529E+01    0.663E+00
DAV:   3    -0.642236419834E+02    0.27240E+00   -0.15088E+00  7680   0.352E+01    0.333E+00
DAV:   4    -0.641934898571E+02    0.30152E-01   -0.21721E-01  7568   0.997E+00    0.248E+00
DAV:   5    -0.641974511836E+02   -0.39613E-02   -0.35014E-02  6368   0.190E+00    0.249E+00
DAV:   6    -0.642061883971E+02   -0.87372E-02   -0.78025E-03  8176   0.265E+00    0.296E+00
DAV:   7    -0.641987918752E+02    0.73965E-02   -0.11064E-01  6608   0.606E+00    0.786E+00
DAV:   8    -0.642394856315E+02   -0.40694E-01   -0.32031E-01  7200   0.660E+00    0.222E+01
DAV:   9    -0.641927252617E+02    0.46760E-01   -0.98828E-01  6960   0.130E+01    0.803E+00
DAV:  10    -0.641953034723E+02   -0.25782E-02   -0.87484E-02  6736   0.433E+00    0.171E+00
DAV:  11    -0.641951477138E+02    0.15576E-03   -0.61288E-03  7584   0.103E+00    0.139E+00
DAV:  12    -0.641950070831E+02    0.14063E-03   -0.30021E-04  7088   0.198E-01    0.121E+00
DAV:  13    -0.641949075890E+02    0.99494E-04   -0.99362E-04  7200   0.375E-01    0.280E-01
DAV:  14    -0.641949084404E+02   -0.85139E-06   -0.62345E-05  7504   0.672E-02    0.178E-01
DAV:  15    -0.641949066008E+02    0.18396E-05   -0.23315E-05  7600   0.540E-02    0.393E-02
DAV:  16    -0.641949085584E+02   -0.19576E-05   -0.13073E-06  3920   0.114E-02    0.131E-02
DAV:  17    -0.641949086495E+02   -0.91053E-07   -0.38226E-07  3392   0.537E-03
   1 F= -.64194909E+02 E0= -.64189615E+02  d E =-.105867E-01
